# Inelastic neutron scattering: MnSnN6O18, polymorph S5

The nominal charges in MnSnN6O18 are Mn +4, Sn +2, N +5 and O -2.

Inelastic neutron scattering of polymorph S5: peaks of a powder's coherent one-phonon spectrum at 20 K, from the learned potential's phonons, averaged over Q from 2 to 10 1/Å
A peak is a bin, 1.29 meV wide, that stands over three combined standard errors above the dip between it and any higher one. The search starts after the first bin that lies wholly above 0.1 THz, and at most the ten highest are listed.
| Energy (meV) | THz | S (fm² per meV and atom) | Standard error of S over ten batches of directions |
| --- | --- | --- | --- |
| 7.1 | 1.72 | 0.3134 | ±0.0086 |
| 13.6 | 3.28 | 0.1709 | ±0.0024 |
| 17.4 | 4.22 | 0.1925 | ±0.0035 |
| 22.6 | 5.47 | 0.1330 | ±0.0031 |
| 27.8 | 6.72 | 0.1283 | ±0.0011 |
| 38.1 | 9.22 | 0.0351 | ±0.0009 |
| 44.6 | 10.78 | 0.0596 | ±0.0013 |
| 89.8 | 21.72 | 0.0508 | ±0.0010 |
| 93.7 | 22.66 | 0.0359 | ±0.0004 |
| 98.9 | 23.91 | 0.1679 | ±0.0019 |

Limits and warnings
The bars cover the sampling alone. Incoherent scattering, absorption, scattering by several phonons and the modes' widths are left out, as is which Q and E an instrument can reach.
With the force constants interpolated between the supercell's own wave vectors, S5 has imaginary modes down to 0.14i THz, which are left out of any sum that meets them. At q = (1/8, 0, 1/8) in the conventional cell's reciprocal axes, interpolation gives 0.14i THz, and a supercell that holds that wave vector gives 0.20 THz. So that mode is an artefact of the interpolation.
In S5 52% of the rms force at 600 K isn't harmonic, so its values at that temperature and above are rough.
For O in S5 46% of the rms force isn't harmonic at 300 K, so that element's motion is rough from there.
No separate long-range electric term is added to the phonons, so the splitting of longitudinal from transverse optical modes is missing at Γ and rough near it.
The potential has no spins, and magnetic scattering is left out.

Wall time and hardware
The phonons, the pair distributions and the neutron spectra together, in the learned potential, for S5 (26 atoms in the cell): 46 s on one H100 and 20 CPU cores, both shared with up to five other calculations.
